# Searches of neighbouring compositions: Mg5Sn4O2F14

DFT here is VASP in r²SCAN+rVV10. “The potential” is a learned interatomic potential.

SnF2, as DFT relaxed it:
Pbcn; a 7.276, b 5.095, c 5.337, α 90.0, β 90.0, γ 90.0
Sn 4c 0.000 0.261 0.750
F 8d 0.346 0.923 0.091
Sn has 4 F at 2.14–2.29 Å.

The relaxation of SnF2 on the coarser k-mesh, printed by the script:
step   energy/eV  volume/Å³  force/(eV/Å)  pressure/GPa  cycles
   1  -149.01646    202.428        0.3564         0.838      11
   2  -149.02142    198.405         0.366         1.329      12
   3  -149.04277      198.2        0.0319         0.081      12
   4  -149.04384    197.822        0.0039        -0.038      12

VASP's OSZICAR for SnF2, on the final 5×5×3 k-mesh:
       N       E                     dE             d eps       ncg     rms          rms(c)
DAV:   1    -0.148986594842E+03   -0.14899E+03   -0.24605E+00  4760   0.297E+01    0.119E+00
DAV:   2    -0.149022783840E+03   -0.36189E-01   -0.38541E-01  5440   0.770E+00    0.951E-01
DAV:   3    -0.149043398145E+03   -0.20614E-01   -0.93960E-02  5464   0.382E+00    0.536E-01
DAV:   4    -0.149044369220E+03   -0.97108E-03   -0.13376E-02  5448   0.248E+00    0.372E-01
DAV:   5    -0.149045515192E+03   -0.11460E-02   -0.12325E-02  4560   0.720E-01    0.163E-01
DAV:   6    -0.149045501197E+03    0.13995E-04   -0.19950E-03  5336   0.730E-01    0.350E-02
DAV:   7    -0.149045383857E+03    0.11734E-03   -0.50702E-04  4744   0.219E-01    0.173E-02
DAV:   8    -0.149045195194E+03    0.18866E-03   -0.20914E-04  4392   0.108E-01    0.829E-03
DAV:   9    -0.149045211177E+03   -0.15983E-04   -0.96099E-06  2536   0.527E-02    0.316E-03
DAV:  10    -0.149045223289E+03   -0.12112E-04   -0.22279E-06  2016   0.360E-02    0.110E-03
DAV:  11    -0.149045219346E+03    0.39433E-05   -0.16587E-06  2016   0.344E-02    0.502E-04
DAV:  12    -0.149045220782E+03   -0.14361E-05   -0.12265E-06  2016   0.279E-02
   1 F= -.14904522E+03 E0= -.14904522E+03  d E =-.739843E-25

Mg3Sn2F10, as DFT relaxed it:
P21/c; a 14.680, b 4.790, c 5.405, α 90.0, β 97.5, γ 90.0
Mg 2a 0.000 0.500 0.500
Mg 4e 0.170 0.495 0.241
Sn 4e 0.371 0.486 0.770
F 4e 0.292 0.672 0.355
F 4e 0.877 0.182 0.967
F 4e 0.048 0.184 0.715
F 4e 0.555 0.178 0.388
F 4e 0.779 0.810 0.532
Mg has 6 F at 1.95–2.02 Å; Sn has 3 F at 2.10–2.22 Å.

The relaxation of Mg3Sn2F10 on the coarser k-mesh, printed by the script:
step   energy/eV  volume/Å³  force/(eV/Å)  pressure/GPa  cycles
   1  -276.52101    379.377        0.3843         0.282      12
   2  -276.51153    371.839        0.3909         1.479      10
   3  -276.54734    376.802        0.0353          0.04      12

VASP's OSZICAR for Mg3Sn2F10, on the final 5×5×2 k-mesh:
       N       E                     dE             d eps       ncg     rms          rms(c)
DAV:   1    -0.276524389656E+03   -0.27652E+03   -0.45952E+00  9880   0.339E+01    0.184E+00
DAV:   2    -0.276534127703E+03   -0.97380E-02   -0.67556E-01  9920   0.111E+01    0.110E+00
DAV:   3    -0.276549993771E+03   -0.15866E-01   -0.14921E-01 10048   0.462E+00    0.728E-01
DAV:   4    -0.276553244317E+03   -0.32505E-02   -0.30610E-02  9936   0.286E+00    0.368E-01
DAV:   5    -0.276552163295E+03    0.10810E-02   -0.12210E-02  9360   0.181E+00    0.102E-01
DAV:   6    -0.276552618943E+03   -0.45565E-03   -0.24149E-03  9840   0.518E-01    0.648E-02
DAV:   7    -0.276552411421E+03    0.20752E-03   -0.32141E-04  7328   0.219E-01    0.240E-02
DAV:   8    -0.276552176688E+03    0.23473E-03   -0.45254E-04  8296   0.190E-01    0.320E-02
DAV:   9    -0.276552183947E+03   -0.72585E-05   -0.12999E-04  7848   0.134E-01    0.112E-02
DAV:  10    -0.276552179727E+03    0.42201E-05   -0.40503E-05  5416   0.690E-02
   1 F= -.27655218E+03 E0= -.27655218E+03  d E =-.406461E-21

Mg3SnF8, as DFT relaxed it:
P21/c; a 5.422, b 4.768, c 21.961, α 90.0, β 96.0, γ 90.0
Mg 4e 0.248 0.280 0.749
Mg 4e 0.390 0.779 0.637
Mg 4e 0.121 0.779 0.865
Sn 4e 0.752 0.725 0.982
F 4e 0.201 0.469 0.668
F 4e 0.293 0.096 0.831
F 4e 0.438 0.966 0.718
F 4e 0.065 0.594 0.783
F 4e 0.425 0.591 0.897
F 4e 0.098 0.990 0.604
F 4e 0.594 0.095 0.944
F 4e 0.923 0.437 0.553
Mg has 6 F at 1.94–2.03 Å; Sn has 4 F at 2.09–2.41 Å.

The relaxation of Mg3SnF8 on the coarser k-mesh, printed by the script:
step   energy/eV  volume/Å³  force/(eV/Å)  pressure/GPa  cycles
   1  -404.12875     569.46        0.3324         0.088      11
   2   -404.1158    558.143        0.3411         1.396      12
   3  -404.15733    565.659        0.0414        -0.106      13
   4  -404.15729    563.971        0.0427         0.103      14
   5  -404.15976    564.644        0.0057         0.087      15

VASP's OSZICAR for Mg3SnF8, on the final 5×4×1 k-mesh:
       N       E                     dE             d eps       ncg     rms          rms(c)
DAV:   1    -0.404165018642E+03   -0.40417E+03   -0.61141E+00  6944   0.216E+01    0.181E+00
DAV:   2    -0.404157323687E+03    0.76950E-02   -0.68951E-01  7480   0.679E+00    0.103E+00
DAV:   3    -0.404165192539E+03   -0.78689E-02   -0.15570E-01  7480   0.281E+00    0.710E-01
DAV:   4    -0.404167610590E+03   -0.24181E-02   -0.33404E-02  7384   0.214E+00    0.432E-01
DAV:   5    -0.404166297112E+03    0.13135E-02   -0.14894E-02  6840   0.665E-01    0.236E-01
DAV:   6    -0.404165699426E+03    0.59769E-03   -0.42881E-03  7168   0.528E-01    0.398E-02
DAV:   7    -0.404165650216E+03    0.49210E-04   -0.84055E-04  7064   0.180E-01    0.476E-02
DAV:   8    -0.404165302941E+03    0.34728E-03   -0.13875E-04  4072   0.145E-01    0.185E-02
DAV:   9    -0.404165183731E+03    0.11921E-03   -0.22103E-04  5880   0.110E-01    0.127E-02
DAV:  10    -0.404165172682E+03    0.11049E-04   -0.18273E-05  3376   0.629E-02
   1 F= -.40416517E+03 E0= -.40416517E+03  d E =-.335779E-20

Mg2SnF6, as DFT relaxed it:
P21/c; a 5.408, b 4.822, c 17.553, α 90.0, β 107.0, γ 90.0
Mg 4e 0.161 0.721 0.822
Mg 4e 0.347 0.720 0.675
Sn 4e 0.782 0.727 0.024
F 4e 0.313 0.905 0.927
F 4e 0.165 0.566 0.568
F 4e 0.401 0.409 0.866
F 4e 0.923 0.033 0.783
F 4e 0.572 0.402 0.718
F 4e 0.922 0.510 0.864
Mg has 6 F at 1.95–2.03 Å; Sn has 5 F at 2.10–2.49 Å.

The relaxation of Mg2SnF6 on the coarser k-mesh, printed by the script:
step   energy/eV  volume/Å³  force/(eV/Å)  pressure/GPa  cycles
   1  -318.95734    442.229         0.335         0.188      12
   2  -318.95144     433.44        0.3485         1.334      11
   3  -318.98543    438.776        0.0375        -0.075      13
   4  -318.98544    437.137        0.0317         0.154      13
   5  -318.98714    437.794        0.0077         0.003      14

VASP's OSZICAR for Mg2SnF6, on the final 5×4×2 k-mesh:
       N       E                     dE             d eps       ncg     rms          rms(c)
DAV:   1    -0.318960552805E+03   -0.31896E+03   -0.50517E+00 10792   0.249E+01    0.156E+00
DAV:   2    -0.318975312116E+03   -0.14759E-01   -0.57723E-01 11800   0.661E+00    0.972E-01
DAV:   3    -0.318990577856E+03   -0.15266E-01   -0.13791E-01 11808   0.321E+00    0.665E-01
DAV:   4    -0.318991838353E+03   -0.12605E-02   -0.22605E-02 11616   0.215E+00    0.397E-01
DAV:   5    -0.318992849123E+03   -0.10108E-02   -0.16687E-02  9872   0.663E-01    0.296E-01
DAV:   6    -0.318991994711E+03    0.85441E-03   -0.48642E-03 10784   0.906E-01    0.497E-02
DAV:   7    -0.318991930148E+03    0.64563E-04   -0.13199E-03 11440   0.230E-01    0.295E-02
DAV:   8    -0.318991806502E+03    0.12365E-03   -0.92809E-05  6400   0.859E-02    0.174E-02
DAV:   9    -0.318991676935E+03    0.12957E-03   -0.40234E-05  6096   0.668E-02    0.544E-03
DAV:  10    -0.318991673209E+03    0.37262E-05   -0.91841E-06  4912   0.546E-02
   1 F= -.31899167E+03 E0= -.31899167E+03  d E =-.588738E-22

Sn7F16, as DFT relaxed it:
C2/c; a 18.124, b 7.637, c 10.946, α 90.0, β 91.2, γ 90.0
Sn 4e 0.000 0.334 0.250
Sn 8f 0.928 0.171 0.609
Sn 8f 0.647 0.894 0.530
Sn 8f 0.793 0.910 0.822
F 8f 0.763 0.631 0.593
F 8f 0.839 0.341 0.543
F 8f 0.847 0.140 0.749
F 8f 0.926 0.515 0.209
F 8f 0.537 0.841 0.082
F 8f 0.779 0.508 0.343
F 8f 0.927 0.152 0.204
F 8f 0.630 0.508 0.014
Sn has 3 to 6 F at 1.97–2.34 Å.

The relaxation of Sn7F16 on the coarser k-mesh, printed by the script:
step   energy/eV  volume/Å³  force/(eV/Å)  pressure/GPa  cycles
   1  -545.95562    796.901        0.0677        -1.196      11
   2  -546.03536    781.051         0.077        -0.754      11
   3  -546.09047    762.926        0.0355        -0.122      13
   4  -546.09335    753.669        0.0274         0.199      14
   5  -546.09832    756.418        0.0249         0.468      12
   6  -546.00397    777.091        0.1493        -0.907      15
   7  -546.09428    762.612        0.0219        -0.264      12
   8  -546.09886     760.17         0.013         -0.13      13
   9  -546.09984    757.404        0.0103         0.042      14

VASP's OSZICAR for Sn7F16, on the final 4×3×2 k-mesh:
       N       E                     dE             d eps       ncg     rms          rms(c)
DAV:   1    -0.545907687813E+03   -0.54591E+03   -0.98224E+00 11856   0.319E+01    0.270E+00
DAV:   2    -0.546041613736E+03   -0.13393E+00   -0.16954E+00 13904   0.106E+01    0.235E+00
DAV:   3    -0.546078485324E+03   -0.36872E-01   -0.14683E-01 14432   0.259E+00    0.185E+00
DAV:   4    -0.546112081454E+03   -0.33596E-01   -0.11545E-01 14112   0.268E+00    0.305E-01
DAV:   5    -0.546112241634E+03   -0.16018E-03   -0.15599E-02 14160   0.119E+00    0.154E-01
DAV:   6    -0.546112251440E+03   -0.98060E-05   -0.52537E-03 14480   0.729E-01    0.100E-01
DAV:   7    -0.546112183306E+03    0.68134E-04   -0.67333E-04 13576   0.456E-01    0.541E-02
DAV:   8    -0.546111929820E+03    0.25349E-03   -0.51318E-04 11120   0.281E-01    0.352E-02
DAV:   9    -0.546111692323E+03    0.23750E-03   -0.18628E-04  8344   0.153E-01    0.229E-02
DAV:  10    -0.546111725009E+03   -0.32686E-04   -0.51949E-05  6528   0.161E-01    0.122E-02
DAV:  11    -0.546111738989E+03   -0.13980E-04   -0.14904E-05  4856   0.608E-02    0.770E-03
DAV:  12    -0.546111741224E+03   -0.22356E-05   -0.10280E-05  4640   0.773E-02
   1 F= -.54611174E+03 E0= -.54611174E+03  d E =-.337164E-22

The lowest states of the two searches for Mg5Sn4F18, in the potential:
group  atoms  Å³/atom  meV/atom
P1        27    14.79       0.0
P1        27    14.63       2.0
P1        27    14.73       3.2
P1        27    14.95       3.8
P1        27    14.10       4.0
P1        27    14.93       4.1
P1        27    14.88       4.5
P1        54    14.71       4.8
P1        27    13.52       6.7
P1        27    14.57       7.4
P1        27    16.41       7.7
P1        27    16.08       7.8

The lowest of them:
P1; a 5.075, b 7.609, c 11.440, α 74.4, β 78.2, γ 71.1
Mg 0.062 0.648 0.773
Mg 0.685 0.420 0.761
Mg 0.427 0.741 0.975
Mg 0.208 0.192 0.977
Mg 0.820 0.972 0.967
Sn 0.482 0.059 0.643
Sn 0.955 0.487 0.213
Sn 0.308 0.598 0.487
Sn 0.654 0.017 0.304
F 0.314 0.409 0.861
F 0.702 0.602 0.858
F 0.297 0.552 0.102
F 0.954 0.329 0.094
F 0.356 0.878 0.415
F 0.514 0.995 0.875
F 0.130 0.942 0.052
F 0.913 0.736 0.440
F 0.276 0.248 0.293
F 0.653 0.127 0.455
F 0.727 0.735 0.059
F 0.524 0.120 0.063
F 0.123 0.797 0.874
F 0.921 0.208 0.872
F 0.874 0.876 0.664
F 0.659 0.262 0.660
F 0.017 0.495 0.665
F 0.415 0.643 0.658
Mg has 6 F at 1.90–2.17 Å; Sn has 3 or 4 F at 2.04–2.44 Å.

The lowest states of the two searches for Mg5Sn4OF16, in the potential:
group  atoms  Å³/atom  meV/atom
P1        52    13.85       0.0
P1        26    14.34       0.8
P1        52    14.16       2.4
P1        26    14.07       3.6
P1        26    13.49       3.8
P1        26    13.69       4.6
P1        26    14.40      18.7
P1        26    14.14      19.5
P1        52    13.34      21.7
P1        26    13.73      22.3
P1        26    14.63      22.9
P1        26    13.44      23.5

The lowest of them:
P1; a 5.111, b 11.140, c 13.336, α 108.5, β 90.6, γ 90.2
Mg 0.158 0.103 0.421
Mg 0.661 0.959 0.314
Mg 0.645 0.893 0.018
Mg 0.628 0.449 0.004
Mg 0.641 0.317 0.395
Mg 0.656 0.097 0.931
Mg 0.173 0.957 0.811
Mg 0.181 0.911 0.520
Mg 0.138 0.451 0.508
Mg 0.139 0.302 0.898
Sn 0.132 0.380 0.199
Sn 0.151 0.064 0.140
Sn 0.598 0.632 0.361
Sn 0.158 0.687 0.179
Sn 0.620 0.391 0.697
Sn 0.719 0.089 0.655
Sn 0.085 0.625 0.862
Sn 0.690 0.701 0.671
O 0.301 0.558 0.252
O 0.785 0.568 0.749
F 0.485 0.306 0.260
F 0.303 0.882 0.076
F 0.799 0.939 0.166
F 0.528 0.786 0.270
F 0.409 0.601 0.055
F 0.862 0.510 0.124
F 0.334 0.353 0.038
F 0.318 0.270 0.457
F 0.960 0.403 0.371
F 0.543 0.083 0.065
F 0.819 0.144 0.364
F 0.340 0.044 0.283
F 0.456 0.998 0.452
F 0.984 0.930 0.383
F 0.316 0.747 0.455
F 0.460 0.492 0.447
F 0.001 0.237 0.757
F 0.840 0.896 0.579
F 0.303 0.946 0.670
F 0.018 0.790 0.769
F 0.968 0.615 0.560
F 0.310 0.484 0.645
F 0.820 0.365 0.538
F 0.816 0.263 0.963
F 0.434 0.395 0.868
F 0.064 0.098 0.560
F 0.319 0.133 0.877
F 0.832 0.032 0.793
F 0.947 0.986 0.962
F 0.478 0.916 0.885
F 0.797 0.732 0.961
F 0.932 0.468 0.917
Mg has 6 F at 1.89–2.27 Å; Sn has 3 to 5 O/F at 2.05–2.46 Å.

The lowest states of the two searches for Mg5Sn4O3F12, in the potential:
group  atoms  Å³/atom  meV/atom
P-1       48    16.02       0.0
P-1       48    16.06       0.4
Cmc21     48    14.70       3.0
C2        48    14.68       4.4
P1        48    16.12       4.5
P1        48    15.12       5.2
P1        48    15.36       6.4
P1        48    15.15       7.7
Cc        48    14.63      17.6
P1        48    14.60      17.7
P1        48    14.47      18.5
P1        48    14.47      19.2

The lowest of them:
P-1; a 7.940, b 9.883, c 10.690, α 90.1, β 90.4, γ 113.6
Mg 2i 0.802 0.658 0.939
Mg 2i 0.872 0.434 0.117
Mg 2i 0.134 0.067 0.880
Mg 2i 0.502 0.250 0.997
Mg 2i 0.798 0.155 0.942
Sn 2i 0.577 0.443 0.626
Sn 2i 0.941 0.853 0.409
Sn 2i 0.598 0.829 0.649
Sn 2i 0.900 0.356 0.415
O 2i 0.839 0.482 0.551
O 2i 0.437 0.361 0.449
O 2i 0.851 0.934 0.568
F 2i 0.071 0.393 0.191
F 2i 0.990 0.869 0.950
F 2i 0.186 0.526 0.720
F 2i 0.320 0.542 0.995
F 2i 0.626 0.712 0.847
F 2i 0.707 0.725 0.086
F 2i 0.078 0.905 0.184
F 2i 0.986 0.369 0.956
F 2i 0.198 0.053 0.710
F 2i 0.319 0.044 0.994
F 2i 0.620 0.202 0.859
F 2i 0.704 0.227 0.094
Mg has 6 F at 1.87–2.28 Å; Sn has 2 or 3 O/F at 2.05–2.17 Å.

The lowest states of the two searches for Mg2SnF6, in the potential:
group  atoms  Å³/atom  meV/atom
P21/c     36    12.28       0.0
P21/c     36    12.28       0.0
P-1       18    12.26       0.5
P-1       18    12.25       0.5
C2/c      18    12.71       4.1
P-1       36    12.35       4.5
P1        36    12.36       6.2
P1        36    12.38       6.6
P1        36    12.52       7.2
P1        36    12.52       7.2
P1        36    12.58       7.2
P-1       18    12.46       7.6

The lowest of them:
P21/c; a 5.432, b 4.822, c 17.653, α 90.0, β 107.0, γ 90.0
Mg 4e 0.162 0.218 0.322
Mg 4e 0.347 0.219 0.175
Sn 4e 0.786 0.231 0.526
F 4e 0.307 0.406 0.426
F 4e 0.164 0.068 0.068
F 4e 0.406 0.910 0.366
F 4e 0.920 0.527 0.283
F 4e 0.575 0.903 0.219
F 4e 0.929 0.002 0.364
Mg has 6 F at 1.94–2.04 Å; Sn has 4 F at 2.07–2.40 Å.

The lowest states of the two searches for Mg3SnF8, in the potential:
group  atoms  Å³/atom  meV/atom
P21/c     48    11.86       0.0
P21/c     48    11.86       0.0
P-1       24    11.86       0.2
P-1       24    11.85       0.2
P-1       48    11.92       2.9
P-1       48    11.93       2.9
P1        48    11.89       4.4
P1        48    11.89       4.4
P1        48    12.04       5.1
P1        48    12.04       5.1
P21/c     48    11.98       5.2
P1        48    12.02       6.5

The lowest of them:
P21/c; a 5.445, b 4.767, c 22.063, α 90.0, β 96.0, γ 90.0
Mg 4e 0.248 0.782 0.249
Mg 4e 0.392 0.281 0.137
Mg 4e 0.120 0.280 0.365
Sn 4e 0.752 0.228 0.480
F 4e 0.200 0.974 0.169
F 4e 0.294 0.595 0.331
F 4e 0.441 0.469 0.218
F 4e 0.062 0.093 0.284
F 4e 0.420 0.089 0.397
F 4e 0.105 0.498 0.104
F 4e 0.597 0.593 0.443
F 4e 0.925 0.935 0.052
Mg has 6 F at 1.94–2.04 Å; Sn has 4 F at 2.07–2.38 Å.

The lowest states of the two searches for Mg3Sn2F10, in the potential:
group  atoms  Å³/atom  meV/atom
P21/c     30    12.65       0.0
P1        60    12.67       0.9
P1        30    12.68       1.7
P21/c     30    12.81       2.5
P1        60    12.67       3.0
P1        60    12.84       4.8
P-1       15    12.62      10.1
C2        30    12.62      13.7
P1        30    13.37      35.9
P1        30    12.93      36.2
P-1       15    13.21      37.6
P-1       30    12.86      38.3

The lowest of them:
P21/c; a 14.694, b 4.791, c 5.437, α 90.0, β 97.6, γ 90.0
Mg 2a 0.000 0.500 0.500
Mg 4e 0.170 0.494 0.243
Sn 4e 0.371 0.491 0.770
F 4e 0.292 0.671 0.353
F 4e 0.878 0.186 0.969
F 4e 0.049 0.188 0.719
F 4e 0.556 0.179 0.389
F 4e 0.779 0.806 0.525
Mg has 6 F at 1.94–2.03 Å; Sn has 3 F at 2.07–2.20 Å.

The lowest states of the two searches for MgSn2F6, in the potential:
group  atoms  Å³/atom  meV/atom
Cc        18    16.11       0.0
Cc        18    16.12       0.0
P-1       18    14.21       0.2
P-1       18    14.21       0.2
P21       36    14.10       0.4
P1        36    14.10       0.4
P21       18    14.08       0.5
P1        18    14.18       2.3
Pc        18    14.16       2.3
P31m      27    15.25       2.5
P31m      27    15.25       2.5
P-1       18    15.14       2.8

The lowest of them:
Cc; a 10.741, b 9.336, c 7.198, α 90.0, β 126.5, γ 90.0
Mg 4a 0.964 0.499 0.470
Sn 4a 0.243 0.702 0.904
Sn 4a 0.098 0.830 0.243
F 4a 0.112 0.846 0.948
F 4a 0.983 0.579 0.739
F 4a 0.840 0.667 0.941
F 4a 0.096 0.671 0.536
F 4a 0.773 0.609 0.273
F 4a 0.145 0.621 0.199
Mg has 6 F at 1.93–2.00 Å; Sn has 3 F at 2.08–2.23 Å.

The lowest states of the two searches for SnF2, in the potential:
group  atoms  Å³/atom  meV/atom
Pbcn      12    16.87       0.0
Pbcn      12    16.88       0.0
Pbca      24    17.05       2.1
Pbca      24    17.05       2.1
P21/c     24    17.01       2.6
P21/c     24    17.03       2.6
P-1       24    17.04       3.4
P-1       24    17.04       3.4
C2/c       6    17.20       4.3
C2/c       6    17.20       4.3
C2/c      24    17.20       5.1
C2/c      24    17.20       5.1

The lowest of them:
Pbcn; a 7.301, b 5.171, c 5.362, α 90.0, β 90.0, γ 90.0
Sn 4c 0.000 0.270 0.750
F 8d 0.348 0.925 0.091
Sn has 4 F at 2.11–2.28 Å.
